# A search for the whole electrode reaction for F2-1: Ge2Bi3Sb3F32

Its self-consistent runs, the preliminary ones and those for corrections included. Energies and band edges depend on the cutoff and k-points, and different programs and functionals share no zero
| Program | Functional | Cutoff (eV) | Cell | Å³/atom | k-points | Energy (eV) | Pressure (GPa) | Largest force (eV/Å) |
| --- | --- | --- | --- | --- | --- | --- | --- | --- |
| VASP | r2scan+rvv10 (spin) | 500 | Sb2F10 | 16.310 | 19 | −107.47192 |  | 0.1253 |
| VASP | r2scan+rvv10 | 600 | Sb2F10 | 13.361 | 10 | −107.70286 | 0.010 | 0.0331 |
| VASP | r2scan+rvv10 | 600 | Sb2F10 | 13.405 | 14 | −107.70492 | −0.017 | 0.0069 |
| VASP | r2scan+rvv10 | 600 | Sb2F10 | 13.405 | 71 | −107.70511 | −0.055 | 0.0065 |
| VASP | r2scan+rvv10 (spin) | 500 | Bi2Ge2F14 | 14.236 | 8 | −229.93893 |  | 0.1703 |
| VASP | r2scan+rvv10 | 600 | Bi2Ge2F14 | 13.704 | 6 | −229.97059 | 0.041 | 0.0163 |
| VASP | r2scan+rvv10 | 600 | Bi2Ge2F14 | 13.704 | 28 | −229.97036 | 0.002 | 0.0164 |
| VASP | r2scan+rvv10 (spin) | 500 | Sb2Bi2F16 | 14.417 | 14 | −262.16200 |  | 0.1628 |
| VASP | r2scan+rvv10 | 600 | Sb2Bi2F16 | 14.295 | 7 | −262.17020 | 0.096 | 0.0370 |
| VASP | r2scan+rvv10 | 600 | Sb2Bi2F16 | 14.295 | 38 | −262.17056 | 0.316 | 0.0311 |
| VASP | r2scan+rvv10 (spin) | 500 | Sb1F5 | 14.772 | 11 | −53.83589 |  | 0.1006 |
| VASP | r2scan+rvv10 | 600 | Sb1F5 | 13.246 | 9 | −53.86921 | −0.037 | 0.0068 |
| VASP | r2scan+rvv10 | 600 | Sb1F5 | 13.246 | 42 | −53.87094 | 0.016 | 0.0086 |
| VASP | r2scan+rvv10 (spin) | 500 | Sb1Bi1 | 33.947 | 13 | −83.26436 |  | 0.1441 |
| VASP | r2scan+rvv10 | 600 | Sb1Bi1 | 33.571 | 13 | −83.28290 | 0.007 | 0.0181 |
| VASP | r2scan+rvv10 | 600 | Sb1Bi1 | 33.571 | 44 | −83.22922 | 0.115 | 0.2505 |
| VASP | r2scan+rvv10 | 600 | Sb1Bi1 | 33.233 | 44 | −83.23636 | −0.016 | 0.0024 |
| VASP | r2scan+rvv10 (spin) | 500 | Li1F1 | 8.176 | 20 | −13.27824 |  | 0.0000 |
| VASP | r2scan+rvv10 | 600 | Li1F1 | 7.865 | 16 | −13.28396 | 0.098 | 0.0000 |
| VASP | r2scan+rvv10 | 600 | Li1F1 | 7.865 | 56 | −13.28395 | −0.220 | 0.0000 |
| VASP | r2scan+rvv10 (spin) | 500 | Ge2 | 22.974 | 10 | −26.80044 |  | 0.0000 |
| VASP | r2scan+rvv10 | 600 | Ge2 | 22.592 | 10 | −26.80531 | 0.020 | 0.0000 |
| VASP | r2scan+rvv10 | 600 | Ge2 | 22.592 | 22 | −26.89725 | 0.143 | 0.0000 |
